# A shear to the peak of the stress for S2: Si3Ge3C10Se2S2N20F20

Its self-consistent runs, the preliminary ones and those for corrections included. Energies and band edges depend on the cutoff and k-points, and different programs and functionals share no zero. A gap that is reported also takes in k-points off these meshes
| Program | Functional | Cutoff (eV) | Cell | Å³/atom | k-points | Energy (eV) | Band edges on its mesh (eV) | Pressure (GPa) | Largest force (eV/Å) |
| --- | --- | --- | --- | --- | --- | --- | --- | --- | --- |
| Our DFT code | r2scan+rvv10 | 500 | Ge3Si3C10N20Se2S2F20 | 17.004 | 13 | −53987.59940 | 1.9229 2.5015 | −0.001 | 0.0016 |
| Our DFT code | r2scan+rvv10 | 500 | Ge3Si3C10N20Se2S2F20 | 17.003 | 21 | −53987.60011 | 1.9244 2.5027 | 0.000 | 0.0042 |
| Our DFT code | r2scan+rvv10 | 500 | Ge3Si3C10N20Se2S2F20 | 17.003 | 20 | −53987.59502 | 1.9154 2.5054 | 0.004 | 0.0016 |
| Our DFT code | r2scan+rvv10 | 500 | Ge3Si3C10N20Se2S2F20 | 17.173 | 20 | −53987.57451 | 1.7740 2.4313 | −0.239 | 0.0004 |
| Our DFT code | r2scan+rvv10 | 500 | Ge3Si3C10N20Se2S2F20 | 17.173 | 20 | −53987.59233 | 1.8477 2.4288 | −0.061 | 0.0009 |
| Our DFT code | r2scan+rvv10 | 500 | Ge3Si3C10N20Se2S2F20 | 17.173 | 20 | −53987.59249 | 1.8371 2.4336 | −0.062 | 0.0010 |
| Our DFT code | r2scan+rvv10 | 500 | Ge3Si3C10N20Se2S2F20 | 17.003 | 20 | −53987.59380 | 1.9181 2.5029 | 0.008 | 0.0012 |
| Our DFT code | r2scan+rvv10 | 500 | Ge3Si3C10N20Se2S2F20 | 17.003 | 20 | −53987.59405 | 1.9181 2.5092 | 0.008 | 0.0019 |
| Our DFT code | r2scan+rvv10 | 500 | Ge3Si3C10N20Se2S2F20 | 17.012 | 20 | −53987.59516 | 1.9104 2.5019 | −0.000 | 0.0013 |
| Our DFT code | r2scan+rvv10 | 500 | Ge3Si3C10N20Se2S2F20 | 17.038 | 20 | −53987.59099 | 1.8843 2.4748 | −0.006 | 0.0007 |
| Our DFT code | r2scan+rvv10 | 500 | Ge3Si3C10N20Se2S2F20 | 16.987 | 20 | −53987.59293 | 1.9062 2.4839 | −0.006 | 0.0024 |
| Our DFT code | r2scan+rvv10 | 500 | Ge3Si3C10N20Se2S2F20 | 16.982 | 20 | −53987.59352 | 1.9090 2.4846 | −0.000 | 0.0019 |
| Our DFT code | r2scan+rvv10 | 500 | Ge3Si3C10N20Se2S2F20 | 16.959 | 20 | −53987.61879 | 1.9196 2.4948 | 0.003 | 0.0004 |
| Our DFT code | r2scan+rvv10 | 500 | Ge3Si3C10N20Se2S2F20 | 16.941 | 20 | −53987.62172 | 1.9305 2.5005 | 0.011 | 0.0008 |
| Our DFT code | r2scan+rvv10 | 500 | Ge3Si3C10N20Se2S2F20 | 16.893 | 20 | −53987.62742 | 1.9559 2.5171 | 0.029 | 0.0018 |
| Our DFT code | r2scan+rvv10 | 500 | Ge3Si3C10N20Se2S2F20 | 16.919 | 20 | −53987.62909 | 1.9407 2.5019 | 0.009 | 0.0015 |
| Our DFT code | r2scan+rvv10 | 500 | Ge3Si3C10N20Se2S2F20 | 16.905 | 20 | −53987.62965 | 1.9427 2.5116 | −0.001 | 0.0010 |
| Our DFT code | r2scan+rvv10 | 500 | Ge3Si3C10N20Se2S2F20 | 16.901 | 20 | −53987.63022 | 1.9433 2.5121 | 0.001 | 0.0015 |
| Our DFT code | r2scan+rvv10 | 500 | Ge3Si3C10N20Se2S2F20 | 17.021 | 20 | −53987.59514 | 1.8975 2.4851 | −0.005 | 0.0009 |
| Our DFT code | r2scan+rvv10 | 500 | Ge3Si3C10N20Se2S2F20 | 16.972 | 20 | −53987.59610 | 1.9144 2.4988 | −0.003 | 0.0006 |
| Our DFT code | r2scan+rvv10 | 500 | Ge3Si3C10N20Se2S2F20 | 16.968 | 20 | −53987.59620 | 1.9159 2.5022 | 0.001 | 0.0013 |
| Our DFT code | r2scan+rvv10 | 500 | Ge3Si3C10N20Se2S2F20 | 17.007 | 20 | −53987.59565 | 1.9144 2.5029 | 0.001 | 0.0012 |
| Our DFT code | r2scan+rvv10 | 500 | Ge3Si3C10N20Se2S2F20 | 17.016 | 20 | −53987.59526 | 1.9014 2.4883 | −0.004 | 0.0005 |
| Our DFT code | r2scan+rvv10 | 500 | Ge3Si3C10N20Se2S2F20 | 16.973 | 20 | −53987.59608 | 1.9154 2.5003 | −0.002 | 0.0006 |
| Our DFT code | r2scan+rvv10 | 500 | Ge3Si3C10N20Se2S2F20 | 16.967 | 20 | −53987.59613 | 1.9175 2.5041 | 0.000 | 0.0011 |
